# A pull to the peak of the stress for F1-1: Li20Zr2Ti

Its self-consistent runs, the preliminary ones and those for corrections included. Energies and band edges depend on the cutoff and k-points, and different programs and functionals share no zero
| Program | Functional | Cutoff (eV) | Cell | Å³/atom | k-points | Energy (eV) | Pressure (GPa) | Largest force (eV/Å) |
| --- | --- | --- | --- | --- | --- | --- | --- | --- |
| Our DFT code | r2scan+rvv10 | 500 | Li20Zr2Ti1 | 20.730 | 71 | −14991.21920 | 0.000 | 0.0001 |
| Our DFT code | r2scan+rvv10 | 500 | Li20Zr2Ti1 | 20.788 | 114 | −14991.20926 | 0.000 | 0.0025 |
| Our DFT code | r2scan+rvv10 | 500 | Li20Zr2Ti1 | 20.878 | 98 | −14991.20642 | −0.099 | 0.0008 |
| Our DFT code | r2scan+rvv10 | 500 | Li20Zr2Ti1 | 21.088 | 98 | −14991.20581 | −0.290 | 0.0003 |
| Our DFT code | r2scan+rvv10 | 500 | Li20Zr2Ti1 | 21.088 | 98 | −14991.20223 | −0.243 | 0.0010 |
| Our DFT code | r2scan+rvv10 | 500 | Li20Zr2Ti1 | 20.877 | 98 | −14991.20132 | −0.090 | 0.0001 |
| Our DFT code | r2scan+rvv10 | 500 | Li20Zr2Ti1 | 20.877 | 98 | −14991.20431 | −0.097 | 0.0006 |
| Our DFT code | r2scan+rvv10 | 500 | Li20Zr2Ti1 | 20.877 | 98 | −14991.20452 | −0.099 | 0.0005 |
| Our DFT code | r2scan+rvv10 | 500 | Li20Zr2Ti1 | 20.888 | 98 | −14991.20886 | −0.132 | 0.0013 |
| Our DFT code | r2scan+rvv10 | 500 | Li20Zr2Ti1 | 21.167 | 98 | −14991.13352 | −0.460 | 0.0006 |
| Our DFT code | r2scan+rvv10 | 500 | Li20Zr2Ti1 | 21.064 | 98 | −14991.13666 | −0.379 | 0.0004 |
| Our DFT code | r2scan+rvv10 | 500 | Li20Zr2Ti1 | 21.060 | 98 | −14991.13673 | −0.374 | 0.0014 |
| Our DFT code | r2scan+rvv10 | 500 | Li20Zr2Ti1 | 20.984 | 98 | −14991.19128 | −0.254 | 0.0004 |
| Our DFT code | r2scan+rvv10 | 500 | Li20Zr2Ti1 | 20.961 | 98 | −14991.19169 | −0.229 | 0.0007 |
| Our DFT code | r2scan+rvv10 | 500 | Li20Zr2Ti1 | 21.031 | 98 | −14991.16730 | −0.317 | 0.0001 |
| Our DFT code | r2scan+rvv10 | 500 | Li20Zr2Ti1 | 21.016 | 98 | −14991.16731 | −0.308 | 0.0002 |
| Our DFT code | r2scan+rvv10 | 500 | Li20Zr2Ti1 | 21.068 | 98 | −14991.13677 | −0.377 | 0.0002 |
| Our DFT code | r2scan+rvv10 | 500 | Li20Zr2Ti1 | 21.061 | 98 | −14991.13673 | −0.373 | 0.0016 |
| Our DFT code | r2scan+rvv10 | 500 | Li20Zr2Ti1 | 21.103 | 98 | −14991.10103 | −0.428 | 0.0001 |
| Our DFT code | r2scan+rvv10 | 500 | Li20Zr2Ti1 | 21.105 | 98 | −14991.10103 | −0.432 | 0.0006 |
| Our DFT code | r2scan+rvv10 | 500 | Li20Zr2Ti1 | 21.146 | 98 | −14991.06286 | −0.477 | 0.0005 |
| Our DFT code | r2scan+rvv10 | 500 | Li20Zr2Ti1 | 21.128 | 98 | −14991.06303 | −0.467 | 0.0001 |
| Our DFT code | r2scan+rvv10 | 500 | Li20Zr2Ti1 | 21.146 | 98 | −14991.02303 | −0.496 | 0.0010 |
| Our DFT code | r2scan+rvv10 | 500 | Li20Zr2Ti1 | 21.122 | 98 | −14991.02310 | −0.484 | 0.0004 |
| Our DFT code | r2scan+rvv10 | 500 | Li20Zr2Ti1 | 21.110 | 98 | −14990.98346 | −0.507 | 0.0006 |
| Our DFT code | r2scan+rvv10 | 500 | Li20Zr2Ti1 | 21.009 | 98 | −14990.98447 | −0.449 | 0.0002 |
| Our DFT code | r2scan+rvv10 | 500 | Li20Zr2Ti1 | 20.962 | 98 | −14990.98469 | −0.423 | 0.0009 |
